# Adsorption by DFT for F1-1: Na4SrTe2F2

Its self-consistent runs, the preliminary ones and those for corrections included. Energies and band edges depend on the cutoff and k-points, and different programs and functionals share no zero. A gap that is reported also takes in k-points off these meshes
| Program | Functional | Cutoff (eV) | Cell | Å³/atom | k-points | Energy (eV) | Band edges on its mesh (eV) | Pressure (GPa) | Largest force (eV/Å) |
| --- | --- | --- | --- | --- | --- | --- | --- | --- | --- |
| Our DFT code | r2scan+rvv10 | 500 | Na8Sr2Te4F4 | 21.994 | 12 | −50248.32258 | 5.5099 8.5684 | 0.072 | 0.0153 |
| Our DFT code | r2scan+rvv10 | 500 | Na8Sr2Te4F4 | 22.035 | 12 | −50248.32307 | 5.5062 8.5389 | 0.007 | 0.0057 |
| Our DFT code | r2scan+rvv10 | 500 | Na8Sr2Te4F4 | 22.035 | 34 | −50248.32417 | 5.5059 8.5388 | 0.006 | 0.0056 |
| Our DFT code | r2scan+rvv10 | 500 | Na24F12Te12Sr6 | 54.875 | 2 | −150737.58618 | −0.4848 2.1452 | −0.113 | 0.3822 |
| Our DFT code | r2scan+rvv10 | 500 | Na24F12Te12Sr6 | 54.875 | 2 | −150737.59952 | −0.4840 2.1485 | −0.127 | 0.3870 |
| Our DFT code | r2scan+rvv10 (spin) | 500 | Na24F12Te12Sr6H1 | 53.877 | 2 | −150751.49079 |  | −0.117 | 0.4537 |
| Our DFT code | r2scan+rvv10 (spin) | 500 | Na24F12Te12Sr6H1 | 53.877 | 2 | −150751.45066 |  | −0.143 | 0.4704 |
| Our DFT code | r2scan+rvv10 (spin) | 500 | Na24F12Te12Sr6H1 | 53.877 | 2 | −150751.45833 |  | −0.143 | 0.4691 |
| Our DFT code | r2scan+rvv10 (spin) | 500 | Na24F12Te12Sr6H1 | 53.877 | 2 | −150751.25867 |  | −0.121 | 0.4532 |
| Our DFT code | r2scan+rvv10 (spin) | 500 | Na24F12Te12Sr6H1 | 53.877 | 2 | −150751.27379 |  | −0.122 | 0.4476 |
| Our DFT code | r2scan+rvv10 (spin) | 500 | Na24F12Te12Sr6H1 | 53.877 | 2 | −150751.18173 | −0.5199 −0.4669 | −0.089 | 0.4536 |
| Our DFT code | r2scan+rvv10 (spin) | 500 | Na24F12Te12Sr6H1 | 53.877 | 2 | −150751.98815 | −0.2496 1.1749 | −0.114 | 0.3653 |
| Our DFT code | r2scan+rvv10 (spin) | 500 | Na24F12Te12Sr6H1 | 53.877 | 2 | −150752.03559 | −0.1978 1.1666 | −0.137 | 0.4016 |
| Our DFT code | r2scan+rvv10 (spin) | 500 | Na24F12Te12Sr6H1 | 53.877 | 2 | −150752.01830 | −0.0453 1.3714 | −0.132 | 0.3912 |
| Our DFT code | r2scan+rvv10 (spin) | 500 | Na24F12Te12Sr6H1 | 53.877 | 2 | −150751.94494 | 0.2541 1.5300 | −0.112 | 0.3848 |
| Our DFT code | r2scan+rvv10 (spin) | 500 | Na24F12Te12Sr6H1 | 53.877 | 6 | −150752.04350 | −0.1948 1.1668 | −0.138 | 0.4025 |
| Our DFT code | r2scan+rvv10 (spin) | 500 | Na24F12Te12Sr6H1 | 53.877 | 6 | −150752.02640 | −0.0411 1.3717 | −0.133 | 0.3920 |
| Our DFT code | r2scan+rvv10 (spin) | 500 | Na24F12Te12Sr6H1 | 53.877 | 6 | −150751.99527 | −0.2466 1.1754 | −0.114 | 0.3662 |
| Our DFT code | r2scan+rvv10 | 500 | Na24F12Te12Sr6 | 54.875 | 6 | −150737.60788 | −0.4824 2.1478 | −0.128 | 0.3879 |
| Our DFT code | r2scan+rvv10 | 500 | H2 | 975.000 | 1 | −31.80139 | −10.7587 0.1264 | 0.000 | 0.0089 |
